# Excerpts of the magnetic runs: Tb2H5Cl (part 3 of 3)

These runs are our DFT code's, and start from VASP's structure. Unless another functional is named they are based on r²SCAN, with a Hubbard U where the polymorph has one.

The nominal charges in Tb2H5Cl are Tb +3, H -1 and Cl -1.

Occupation-matrix control in r²SCAN+U, polymorph S16, Tb with 8 electrons: 10 of 10 starts converged (its two orbital bases give 11 distinct high-spin fillings), and the lowest 10 are listed.
  
start                                                       above lowest (eV an ion)  gap (eV)  moments (μB)
↑ z3 xz2 yz2 z(x2-y2) xyz x(x2-3y2) y(3x2-y2), ↓ yz2        0.0000                    0.10      Tb |m| 5.87 to 5.89
↑ x3 y3 z3 x(y2-z2) y(z2-x2) z(x2-y2) xyz, ↓ y(z2-x2)       0.0000                    0.10      Tb |m| 5.87 to 5.89
↑ x3 y3 z3 x(y2-z2) y(z2-x2) z(x2-y2) xyz, ↓ x(y2-z2)       0.0000                    0.10      Tb |m| 5.87 to 5.89
↑ x3 y3 z3 x(y2-z2) y(z2-x2) z(x2-y2) xyz, ↓ y3             0.0000                    0.10      Tb |m| 5.87 to 5.89
↑ z3 xz2 yz2 z(x2-y2) xyz x(x2-3y2) y(3x2-y2), ↓ y(3x2-y2)  0.0000                    0.10      Tb |m| 5.87 to 5.89
↑ x3 y3 z3 x(y2-z2) y(z2-x2) z(x2-y2) xyz, ↓ x3             0.0000                    0.10      Tb |m| 5.87 to 5.89
↑ z3 xz2 yz2 z(x2-y2) xyz x(x2-3y2) y(3x2-y2), ↓ x(x2-3y2)  0.0000                    0.10      Tb |m| 5.87 to 5.89
↑ x3 y3 z3 x(y2-z2) y(z2-x2) z(x2-y2) xyz, ↓ z(x2-y2)       0.0009                    0.09      Tb |m| 5.87 to 5.89
↑ x3 y3 z3 x(y2-z2) y(z2-x2) z(x2-y2) xyz, ↓ xyz            0.0266                    0.13      Tb |m| 5.86 to 5.88
↑ z3 xz2 yz2 z(x2-y2) xyz x(x2-3y2) y(3x2-y2), ↓ xz2        0.1974                    0.11      Tb |m| 1.99 to 5.89

The routes to the ground state at that U, polymorph S16. Each is named for its start, which the run is free to leave. The fillings tried have the nominal charge's count of electrons, or one within an electron of it. Where none of them beat the state that the search began with, an element's lowest filling is that state's
route                          E (eV)         gap (eV)  moments (μB)
lowest of all                  -168678.68448  0.102     Tb |m| 5.87 to 5.89
each element's lowest filling  -168678.68444  0.102     Tb |m| 5.87 to 5.89
Our code's search              -168669.82318  0.11      Tb |m| 0.00 to 5.89
U-ramping                      not converged            none

Unlike fillings after relaxation of the cell and atoms in r²SCAN+U+D4, polymorph S16. The spin orders are calculated on filling 2
state      atoms  volume (Å³ an atom)  space group  E (eV)         gap (eV)  moments (μB)
filling 1  64     12.1                 P1           -168683.53929  0.0       Tb |m| 5.87 to 5.89
filling 2  64     12.096               P1           -168683.60741  0.0       Tb |m| 5.87 to 5.90

The same in HSE06+D4, polymorph S16
state      E (eV)         gap (eV)  moments (μB)
filling 2  -168478.42217  0.175     Tb |m| 5.87 to 5.89
filling 1  -168478.42068  0.177     Tb |m| 5.87 to 5.89

The primitive cell to which the supercells and wavevectors below refer, and its spins, polymorph S16
a =   3.6833  -0.0012   0.0004  (Å; length 3.683)
b =   1.8406   3.1925  -0.0005  (Å; length 3.685)
c =  -1.8019  -1.1013  65.8217  (Å; length 65.856)
element  fractional position   moment (μB)
Tb       0.4055 0.6764 0.9264  +5.88
Tb       0.0426 0.3074 0.8251  +5.88
Tb       0.3611 0.6238 0.7756  +5.87
Tb       0.0915 0.3584 0.9758  +5.89
Tb       0.3296 0.5892 0.6761  +5.88
Tb       0.2895 0.5628 0.5754  +5.88
Tb       0.6069 0.8797 0.5259  +5.87
Tb       0.0114 0.2727 0.7256  +5.87
Tb       0.5747 0.8458 0.4264  +5.88
Tb       0.1978 0.4859 0.3253  +5.88
Tb       0.5156 0.8024 0.2758  +5.87
Tb       0.2567 0.5293 0.4759  +5.87
Tb       0.4845 0.7672 0.1763  +5.88
Tb       0.1215 0.3947 0.0755  +5.88
Tb       0.7726 0.0440 0.0260  +5.88
Tb       0.1663 0.4513 0.2258  +5.87


The order that is called the lowest from here on, polymorph S16
uuduudddududuuuddduuduuudududddu in 200/010/001
By total energy a primitive cell, a run in another supercell lies below it, because the two supercells' parallel starts differ by more than its lead over that run. That can come from their k-meshes, or from a parallel start trapped in a higher state, which would flatter its supercell's orders, so this order may not be the lowest.


Our DFT code, HSE06, polymorph S16, the lowest order, run in supercell 200/010/001
Crystal: 128 atoms, lattice volume = 1548.255 Å³
Magnetization: 12.0000 μB (406.0000 up, 394.0000 down)
Absolute magnetization: 194.8682 μB (∫|ρ↑−ρ↓|, with the PAW one-centre terms)
E sigma→0 (E₀):  -336934.273842 eV

Our DFT code, HSE06, polymorph S16, a rival (uuddudddududuuuddduuduuudududddu in 200/010/001), run in supercell 200/010/001
Crystal: 128 atoms, lattice volume = 1548.255 Å³
Magnetization: 0.0000 μB (400.0000 up, 400.0000 down)
Absolute magnetization: 194.5896 μB (∫|ρ↑−ρ↓|, with the PAW one-centre terms)
E sigma→0 (E₀):  -336934.235911 eV




The lowest order after its own relaxation in r²SCAN+U+D4, polymorph S16. A supercell has its own k-mesh, so this energy doesn't compare with the primitive cell's
state         atoms  volume (Å³ an atom)  space group  E (eV)         gap (eV)  moments (μB)
lowest order  128    12.096               P1           -337367.31116  0.0       Tb |m| 5.88 to 5.90

The calculations on polymorph S16 stopped here
The hybrid's relaxation didn't end.

Starting structure, polymorph S2, as r²SCAN+rVV10 relaxed it
atoms  volume (Å³ an atom)
48     12.048

Our DFT code, linear response in r²SCAN+U, polymorph S2, in a first state, with U in = Tb 4.0 eV, cell repeated 2×1×1
Crystal: 96 atoms, lattice volume = 1156.610 Å³
The response gave no U.

Our DFT code, linear response in r²SCAN+U, polymorph S2, in the lowest state of the search below, with U in = Tb 4.0 eV, cell repeated 2×1×1
Crystal: 96 atoms, lattice volume = 1156.610 Å³
The response gave no U.

Mean energy of the shell's filled levels (eV), polymorph S2, and the U at which r²SCAN+U meets HSE06: U in + (HSE06 − at U in) / (at U in + 1 − at U in)
element  measured from                      HSE06   at U in  at U in + 1  U (eV)
Tb       the mean of the filled H s levels  -2.654  -2.882   -3.434       3.59

U by element, polymorph S2. The U used comes from the state before the last search, as the mean over that element's sites, and the last column is how far it moves when recalculated in that search's lowest state
element  U used (eV)  from                           change (eV)
Tb       4.0          not calculated: a trial value  -0.41

Occupation-matrix control in r²SCAN+U, polymorph S2, Tb with 8 electrons: 10 of 11 starts converged (its two orbital bases give 11 distinct high-spin fillings), and the lowest 10 are listed.
  
start                                                       above lowest (eV an ion)  gap (eV)  moments (μB)
↑ x3 y3 z3 x(y2-z2) y(z2-x2) z(x2-y2) xyz, ↓ y(z2-x2)       0.0000                    0.15      Tb |m| 5.87 to 5.88
↑ x3 y3 z3 x(y2-z2) y(z2-x2) z(x2-y2) xyz, ↓ z(x2-y2)       0.0026                    0.25      Tb |m| 5.87 to 5.88
↑ x3 y3 z3 x(y2-z2) y(z2-x2) z(x2-y2) xyz, ↓ x(y2-z2)       0.2361                    0.31      Tb |m| 0.00 to 5.90
↑ z3 xz2 yz2 z(x2-y2) xyz x(x2-3y2) y(3x2-y2), ↓ x(x2-3y2)  0.3653                    0.41      Tb |m| 4.03 to 5.88
↑ x3 y3 z3 x(y2-z2) y(z2-x2) z(x2-y2) xyz, ↓ z3             0.7918                    0.41      Tb |m| 1.97 to 5.88
↑ z3 xz2 yz2 z(x2-y2) xyz x(x2-3y2) y(3x2-y2), ↓ y(3x2-y2)  0.9239                    0.18      Tb |m| 0.00 to 5.89
↑ x3 y3 z3 x(y2-z2) y(z2-x2) z(x2-y2) xyz, ↓ x3             1.1353                    0.26      Tb |m| 0.01 to 5.89
↑ z3 xz2 yz2 z(x2-y2) xyz x(x2-3y2) y(3x2-y2), ↓ xz2        1.2172                    0.10      Tb |m| 0.01 to 5.89
↑ x3 y3 z3 x(y2-z2) y(z2-x2) z(x2-y2) xyz, ↓ xyz            1.4259                    0.23      Tb |m| 0.01 to 5.89
↑ z3 xz2 yz2 z(x2-y2) xyz x(x2-3y2) y(3x2-y2), ↓ yz2        1.4795                    0.70      Tb |m| 0.00 to 5.89

The routes to the ground state at that U, polymorph S2. Each is named for its start, which the run is free to leave. The fillings tried have the nominal charge's count of electrons, or one within an electron of it. Where none of them beat the state that the search began with, an element's lowest filling is that state's
route                          E (eV)         gap (eV)  moments (μB)
lowest of all                  -126509.3879   0.651     Tb |m| 5.88 to 5.89
each element's lowest filling  -126509.33391  0.154     Tb |m| 5.87 to 5.88
Our code's search              -126509.3879   0.651     Tb |m| 5.88 to 5.89
U-ramping                      not converged            none

Unlike fillings after relaxation of the cell and atoms in r²SCAN+U+D4, polymorph S2. The spin orders are calculated on filling 1
state      atoms  volume (Å³ an atom)  space group  E (eV)         gap (eV)  moments (μB)
filling 1  48     12.104               P-3          -126513.09218  0.474     Tb |m| 5.87 to 5.88
filling 2  48     12.099               P3           -126499.70103  0.152     Tb |m| 0.00 to 5.88
filling 3  48     12.099               P-3          -126510.23578  0.534     Tb |m| 0.00 to 5.88

The same in HSE06+D4, polymorph S2
state      E (eV)         gap (eV)  moments (μB)
filling 1  -126355.15942  0.919     Tb |m| 1.98 to 5.88
filling 3  -126355.12862  0.956     Tb |m| 1.99 to 5.88
filling 2  -126350.28803  0.768     Tb |m| 0.00 to 5.88

The primitive cell to which the supercells and wavevectors below refer, and its spins, polymorph S2
a =   6.3820  -0.0032   0.0019  (Å; length 6.382)
b =  -3.1937   5.5290   0.0006  (Å; length 6.385)
c =   0.0049   0.0045  16.4695  (Å; length 16.469)
element  fractional position   moment (μB)
Tb       0.6676 0.0029 0.7019  +5.87
Tb       0.9996 0.3311 0.2978  +5.87
Tb       0.6699 0.0004 0.1001  +5.88
Tb       0.9975 0.3345 0.8995  +5.88
Tb       0.9993 0.6662 0.7020  +5.88
Tb       0.3314 0.0006 0.2978  +5.87
Tb       0.0005 0.6701 0.1003  +5.88
Tb       0.3374 0.0038 0.8996  +5.88
Tb       0.3361 0.3341 0.7020  +5.88
Tb       0.6686 0.6684 0.2976  +5.88
Tb       0.3307 0.3308 0.1001  +5.88
Tb       0.6670 0.6639 0.8997  +5.88

Collinear spin orders in r²SCAN+U, polymorph S2, with the occupation matrices held (which in tests changed such energies by up to about a third): the lowest 14 of 34, each against parallel spins in its own supercell (rows of the matrix on the primitive cell)
supercell    spins                     above parallel (meV a primitive cell)  gap (eV)
101/011/002  ddudduduuuududdudduduudu  -39.409                                0.92
100/010/001  udduuuudddud              -39.303                                0.90
100/010/001  udduduuududd              -38.981                                0.89
110/020/001  uduuuuddduuuuuddududdddd  -38.141                                0.87
100/010/001  uddudduududd              -38.076                                0.82
100/010/001  uuuuddduddud              -36.946                                0.83
100/010/001  uuddduduudud              -36.835                                0.85
100/010/001  uuuddddddduu              -36.717                                0.83
100/010/001  uddudddduuuu              -35.416                                0.89
100/010/001  uduudududuud              -35.208                                0.82
100/010/001  uuudduuddddu              -34.964                                0.88
100/010/001  ududduddduuu              -34.733                                0.88
100/010/001  uudddduddddu              -33.189                                0.76
100/011/002  duuuduuddududddduduuudud  -32.990                                0.87

The order that is called the lowest from here on, polymorph S2
ddudduduuuududdudduduudu in 101/011/002

Heisenberg fit, E = −Σ J s·s′ over pairs of unit spins within 7.0 Å, polymorph S2: 34 orders, rms energy 29.990 meV, rms miss of an order that is left out 0.701 meV
pair   distance (Å)  pairs a cell  J (meV)  error (meV)
Tb–Tb  3.65–3.67     12            -0.611   0.019
Tb–Tb  3.69–3.71     24            -0.438   0.010
Tb–Tb  3.88–3.88     12            -0.365   0.019
Tb–Tb  3.90–3.92     9             -0.507   0.026
Tb–Tb  3.93–3.94     6             -0.316   0.026
Tb–Tb  5.33–5.33     6             -0.021   0.028
Tb–Tb  5.37–5.39     18            0.011    0.017
Tb–Tb  5.40–5.40     3             0.064    0.033
Tb–Tb  6.38–6.39     36            -0.030   0.005
Tb–Tb  6.49–6.51     39            -0.017   0.010
Tb–Tb  6.51–6.52     6             -0.012   0.025
Tb–Tb  6.54–6.56     9             -0.010   0.021
Tb–Tb  6.56–6.56     6             -0.107   0.024
Tb–Tb  6.98–6.99     9             -0.033   0.013




Classical Monte Carlo on the fitted couplings, without anisotropy, polymorph S2. The order parameter m is the root of the spins' share in their strongest wavevector, and the other columns are the largest cell's. χ is from the net moment's mean square with nothing subtracted, so in a cell with a net moment it grows with the cell
T (K)  m, 384 spins  m, 1536 spins  m, 4800 spins  C (k_B a spin)  χ (μB/T a spin)  net moment / saturation  wavevector
0.766  0.873         0.871          0.868          0.99            0.263            0.002                    0 0.5 0
1.02   0.840         0.833          0.830          1.02            0.226            0.002                    0 0.5 0
1.35   0.781         0.778          0.773          1.04            0.275            0.003                    0 0.5 0
1.79   0.709         0.696          0.688          1.28            0.293            0.003                    0 0.5 0
2.21   0.590         0.571          0.552          1.45            0.288            0.004                    0 0.5 0
2.94   0.316         0.175          0.106          0.94            0.289            0.004                    0 0.5 0.25
3.9    0.304         0.167          0.099          0.77            0.283            0.005                    0.1 0 0.25
5      0.298         0.161          0.095          0.49            0.273            0.006                    0.1 0 0.75

Peaks in that Monte Carlo, polymorph S2
spins  peak of m's variance (K)  maximum of smoothed C (K)  its height (k_B a spin)
384    2.4                       2.38                       1.93
1536   2.49                      2.38                       1.88
4800   2.38                      2.38                       2.14
peak of m's variance for 8 sets of couplings drawn from the fit's errors, each cooled through half as many temperatures, 384 spins (K): 1.79, 2.99, 2.21, 2.45, 2.36, 2.9, 2.28, 2.56
their standard deviation (K): 0.38
m at the lowest temperature (0.467 K), from the smallest cell to the largest: 0.917, 0.915, 0.913
the largest cell's strongest wavevector at the 25 temperatures below the peak: 0 0.5 0 at 25
its highest m there: 0.913

The lowest order after its own relaxation in r²SCAN+U+D4, polymorph S2. A supercell has its own k-mesh, so this energy doesn't compare with the primitive cell's
state         atoms  volume (Å³ an atom)  space group  E (eV)         gap (eV)  moments (μB)
lowest order  96     12.104               P-3          -253026.29217  0.93      Tb |m| 5.88 to 5.89



Our DFT code, the run with spin–orbit coupling, polymorph S2. Fully relativistic potentials give this energy a zero of its own.
  R²SCAN+U gives a shell that isn't half full too little orbital moment, in an f shell by several times, so its orbital and total
  moments here are unreliable
Magnetization: |M| = 11.9227 μB,  M = (-11.9227, +0.0211, -0.0029) μB
E sigma→0 (E₀):  -252538.656604 eV
Magnetization: |M| = 11.9228 μB,  M = (-11.9227, +0.0213, -0.0028) μB
E sigma→0 (E₀):  -252538.656605 eV
--- Hubbard shell moments (per corrected site; Tr N in electrons; μ in μ_B) ---
  shell 0 (Tb): Tr N=8.0107  μ_S=(-5.8874, +0.0004, -0.0000)  μ_L=(-0.4084, +0.0049, +0.0002)  μ=(-6.2958, +0.0053, +0.0002)
  shell 1 (Tb): Tr N=8.0116  μ_S=(-5.8867, -0.0004, -0.0001)  μ_L=(-0.4076, -0.0043, -0.0010)  μ=(-6.2944, -0.0047, -0.0010)
  shell 2 (Tb): Tr N=8.0099  μ_S=(+5.8892, -0.0001, -0.0002)  μ_L=(+0.4146, -0.0001, -0.0023)  μ=(+6.3039, -0.0002, -0.0025)
  shell 3 (Tb): Tr N=8.0063  μ_S=(-5.8921, +0.0000, +0.0001)  μ_L=(-0.4053, +0.0006, +0.0021)  μ=(-6.2974, +0.0006, +0.0022)
  shell 4 (Tb): Tr N=8.0119  μ_S=(-5.8864, -0.0001, +0.0001)  μ_L=(-0.4121, -0.0013, +0.0011)  μ=(-6.2985, -0.0014, +0.0012)
  (the other shells' lines are left out)

Our DFT code, high-frequency dielectric tensor by linear response in HSE06, polymorph S2, and the hybrid's share of exact exchange
  5.522    0.009    0.006
  0.009    5.516    0.003
  0.006    0.002    4.372
3 / trace = 3 / 15.409 = 0.195
Our DFT code warned that the k-mesh looks too coarse for this response.


The lowest order's own cell after that relaxation, and its moments over 0.3 μB, polymorph S2
a =  -3.1926  -5.5330   0.0010  (Å; length 6.388)
b =   9.5752  -5.5314  -0.0020  (Å; length 11.058)
c =  -6.3879  -0.0016  16.4274  (Å; length 17.626)
element  fractional position   moment (μB)
Tb       0.8142 0.1818 0.7010  -5.89
Tb       0.1853 0.4846 0.2988  -5.89
Tb       0.1136 0.8857 0.1007  +5.91
Tb       0.3856 0.2805 0.8990  -5.91
Tb       0.3189 0.0168 0.7010  -5.89
Tb       0.6846 0.3145 0.2988  +5.89
Tb       0.6134 0.7152 0.1007  -5.91
Tb       0.8797 0.1160 0.8990  +5.91
Tb       0.8140 0.8520 0.7011  +5.89
Tb       0.6802 0.6497 0.2987  +5.89
Tb       0.1198 0.5504 0.1007  +5.91
Tb       0.3855 0.9514 0.8993  -5.91
Tb       0.3140 0.6819 0.7010  +5.89
Tb       0.6853 0.9846 0.2988  -5.89
Tb       0.6137 0.3857 0.1007  -5.91
Tb       0.8853 0.7805 0.8990  +5.91
Tb       0.8190 0.5169 0.7010  -5.89
Tb       0.1846 0.8145 0.2988  -5.89
Tb       0.1133 0.2153 0.1008  +5.91
Tb       0.3794 0.6162 0.8990  -5.91
Tb       0.3142 0.3520 0.7011  +5.89
Tb       0.1803 0.1497 0.2986  +5.89
Tb       0.6198 0.0504 0.1007  -5.91
Tb       0.8858 0.4512 0.8992  +5.91

Starting structure, polymorph S5, as r²SCAN+rVV10 relaxed it
atoms  volume (Å³ an atom)
64     12.076

Our DFT code, linear response in r²SCAN+U, polymorph S5, in a first state, with U in = Tb 4.0 eV, cell repeated 1×1×1
Crystal: 64 atoms, lattice volume = 772.883 Å³
Tb (atom 48 and its equivalents): n₀ = 8.0115, χ₀ = -0.0190 eV⁻¹, χ = -0.0190 eV⁻¹, U = -0.043 eV
Tb (atom 49 and its equivalents): n₀ = 8.0115, χ₀ = -0.0190 eV⁻¹, χ = -0.0190 eV⁻¹, U = -0.043 eV
Tb (atom 50 and its equivalents): n₀ = 8.0148, χ₀ = -0.0225 eV⁻¹, χ = -0.0224 eV⁻¹, U = 0.313 eV
Tb (atom 51 and its equivalents): n₀ = 8.0148, χ₀ = -0.0225 eV⁻¹, χ = -0.0224 eV⁻¹, U = 0.311 eV
Tb (atom 52 and its equivalents): n₀ = 8.0115, χ₀ = -0.0190 eV⁻¹, χ = -0.0190 eV⁻¹, U = -0.043 eV
Tb (atom 53 and its equivalents): n₀ = 8.0115, χ₀ = -0.0190 eV⁻¹, χ = -0.0190 eV⁻¹, U = -0.043 eV
Tb (atom 54 and its equivalents): n₀ = 8.0148, χ₀ = -0.0226 eV⁻¹, χ = -0.0224 eV⁻¹, U = 0.312 eV
Tb (atom 55 and its equivalents): n₀ = 8.0148, χ₀ = -0.0226 eV⁻¹, χ = -0.0224 eV⁻¹, U = 0.314 eV
(the other sites' lines are left out, though they count in each element's mean)

Mean energy of the shell's filled levels (eV), polymorph S5, and the U at which r²SCAN+U meets HSE06: U in + (HSE06 − at U in) / (at U in + 1 − at U in)
element  measured from                      HSE06   at U in  at U in + 1  U (eV)
Tb       the mean of the filled H s levels  -2.723  -2.888   -3.444       3.7

Our DFT code, linear response in r²SCAN+U, polymorph S5, in the lowest state of the search below, with U in = Tb 3.7 eV, cell repeated 1×1×1
Crystal: 64 atoms, lattice volume = 772.883 Å³
Tb (atom 48 and its equivalents): n₀ = 8.0134, χ₀ = -0.0202 eV⁻¹, χ = -0.0202 eV⁻¹, U = 0.010 eV
Tb (atom 49 and its equivalents): n₀ = 8.0134, χ₀ = -0.0202 eV⁻¹, χ = -0.0202 eV⁻¹, U = 0.010 eV
Tb (atom 50 and its equivalents): n₀ = 8.0173, χ₀ = -0.0243 eV⁻¹, χ = -0.0240 eV⁻¹, U = 0.432 eV
Tb (atom 51 and its equivalents): n₀ = 8.0172, χ₀ = -0.0242 eV⁻¹, χ = -0.0239 eV⁻¹, U = 0.421 eV
Tb (atom 52 and its equivalents): n₀ = 8.0134, χ₀ = -0.0202 eV⁻¹, χ = -0.0202 eV⁻¹, U = 0.011 eV
Tb (atom 53 and its equivalents): n₀ = 8.0135, χ₀ = -0.0201 eV⁻¹, χ = -0.0201 eV⁻¹, U = 0.009 eV
Tb (atom 54 and its equivalents): n₀ = 8.0174, χ₀ = -0.0243 eV⁻¹, χ = -0.0240 eV⁻¹, U = 0.432 eV
Tb (atom 55 and its equivalents): n₀ = 8.0174, χ₀ = -0.0243 eV⁻¹, χ = -0.0240 eV⁻¹, U = 0.433 eV
(the other sites' lines are left out, though they count in each element's mean)

Mean energy of the shell's filled levels (eV), polymorph S5, and the U at which r²SCAN+U meets HSE06: U in + (HSE06 − at U in) / (at U in + 1 − at U in)
element  measured from                      HSE06   at U in  at U in + 1  U (eV)
Tb       the mean of the filled H s levels  -2.723  -2.719   -3.277       3.71

U by element, polymorph S5. The U used comes from the state before the last search, as the mean over that element's sites, and the last column is how far it moves when recalculated in that search's lowest state
element  U used (eV)  from              change (eV)
Tb       3.7          matched to HSE06  0.01

Occupation-matrix control in r²SCAN+U, polymorph S5, Tb with 8 electrons: 10 of 10 starts converged (its two orbital bases give 11 distinct high-spin fillings), and the lowest 10 are listed.
  
start                                                       above lowest (eV an ion)  gap (eV)  moments (μB)
↑ x3 y3 z3 x(y2-z2) y(z2-x2) z(x2-y2) xyz, ↓ z3             0.0000                    0.45      Tb |m| 5.87 to 5.89
↑ z3 xz2 yz2 z(x2-y2) xyz x(x2-3y2) y(3x2-y2), ↓ yz2        0.0008                    0.44      Tb |m| 5.87 to 5.89
↑ z3 xz2 yz2 z(x2-y2) xyz x(x2-3y2) y(3x2-y2), ↓ xz2        0.0008                    0.44      Tb |m| 5.87 to 5.89
↑ x3 y3 z3 x(y2-z2) y(z2-x2) z(x2-y2) xyz, ↓ x(y2-z2)       0.0008                    0.44      Tb |m| 5.87 to 5.89
↑ x3 y3 z3 x(y2-z2) y(z2-x2) z(x2-y2) xyz, ↓ x3             0.0008                    0.44      Tb |m| 5.87 to 5.89
↑ x3 y3 z3 x(y2-z2) y(z2-x2) z(x2-y2) xyz, ↓ xyz            0.0008                    0.44      Tb |m| 5.87 to 5.89
↑ x3 y3 z3 x(y2-z2) y(z2-x2) z(x2-y2) xyz, ↓ z(x2-y2)       0.0016                    0.45      Tb |m| 5.87 to 5.88
↑ z3 xz2 yz2 z(x2-y2) xyz x(x2-3y2) y(3x2-y2), ↓ y(3x2-y2)  0.1379                    0.00      Tb |m| 4.05 to 5.89
↑ x3 y3 z3 x(y2-z2) y(z2-x2) z(x2-y2) xyz, ↓ y3             0.2749                    0.00      Tb |m| 4.04 to 5.89
↑ x3 y3 z3 x(y2-z2) y(z2-x2) z(x2-y2) xyz, ↓ y(z2-x2)       0.6712                    0.00      Tb |m| 1.97 to 5.89

The routes to the ground state at that U, polymorph S5. Each is named for its start, which the run is free to leave. The fillings tried have the nominal charge's count of electrons, or one within an electron of it. Where none of them beat the state that the search began with, an element's lowest filling is that state's
route                          E (eV)         gap (eV)  moments (μB)
lowest of all                  -168679.2175   0.444     Tb |m| 5.87 to 5.89
each element's lowest filling  -168679.20365  0.439     Tb |m| 5.87 to 5.89
Our code's search              -168679.2175   0.444     Tb |m| 5.87 to 5.89
U-ramping                      not converged            none

Unlike fillings after relaxation of the cell and atoms in r²SCAN+U+D4, polymorph S5. The spin orders are calculated on filling 1
state      atoms  volume (Å³ an atom)  space group  E (eV)         gap (eV)  moments (μB)
filling 1  64     12.12                Cc           -168684.11715  0.344     Tb |m| 5.87 to 5.88
filling 2  64     12.123               C2           -168681.91146  0.0       Tb |m| 4.04 to 5.89

The same in HSE06+D4, polymorph S5
state      E (eV)         gap (eV)  moments (μB)
filling 1  -168478.95826  0.758     Tb |m| 5.87 to 5.88
filling 2  -168478.93589  0.615     Tb |m| 5.87 to 5.88

The primitive cell to which the supercells and wavevectors below refer, and its spins, polymorph S5
a =   0.0008  -3.6906   0.0006  (Å; length 3.691)
b =  -3.1948   1.8460  -0.0015  (Å; length 3.690)
c =  -1.0340  -1.8348 -65.7956  (Å; length 65.829)
element  fractional position   moment (μB)
Tb       0.1519 0.8906 0.0743  +5.88
Tb       0.7642 0.1870 0.1755  +5.88
Tb       0.0661 0.8369 0.2250  +5.87
Tb       0.8514 0.2414 0.0248  +5.87
Tb       0.0004 0.8041 0.3246  +5.88
Tb       0.9343 0.7773 0.4253  +5.88
Tb       0.2354 0.4287 0.4748  +5.87
Tb       0.7005 0.1544 0.2751  +5.87
Tb       0.1673 0.3950 0.5743  +5.88
Tb       0.7442 0.6868 0.6755  +5.88
Tb       0.0448 0.3378 0.7250  +5.87
Tb       0.8690 0.7459 0.5249  +5.87
Tb       0.9786 0.3050 0.8245  +5.88
Tb       0.9157 0.2745 0.9253  +5.88
Tb       0.2158 0.9235 0.9748  +5.87
Tb       0.6771 0.6532 0.7750  +5.87

Collinear spin orders in r²SCAN+U, polymorph S5, with the occupation matrices held (which in tests changed such energies by up to about a third): the lowest 14 of 29, each against parallel spins in its own supercell (rows of the matrix on the primitive cell)
supercell    spins                             above parallel (meV a primitive cell)  gap (eV)
101/010/002  uduuuddududdddddduddduududuuuuuu  -76.316                                0.63
101/010/002  uduuuddududdddddduudduududuuuuuu  -72.757                                0.45
100/020/001  ddduudduuuddddddduudduuddduuduuu  -69.941                                0.43
101/010/002  duudddduddudduuuudduduududdduddd  -68.464                                0.35
101/010/002  dudduduuuddddududduudududuuuudud  -67.579                                0.35
100/020/001  ddduuuuuduudududududddduudduuudd  -65.357                                0.39
100/020/001  dddududuudddduuduuuuddudduduuddd  -61.870                                0.17
101/010/002  duudddudddddduddudduudduuuuududd  -60.948                                0.20
101/010/002  duuuuududduuduudududududdudduudu  -60.475                                0.30
100/020/001  uddduuuudduudddududddduduuduuuud  -59.527                                0.17
100/020/001  dududdduddddduuuududuudduuuuuuuu  -59.090                                0.20
101/010/002  uuuududduudddudduuuddduudduudduu  -58.775                                0.21
100/010/001  ududdududududduu                  -35.525                                0.11
100/010/001  duduuuddududuudd                  -32.418                                0.11

The order that is called the lowest from here on, polymorph S5
uduuuddududdddddduddduududuuuuuu in 101/010/002

Heisenberg fit, E = −Σ J s·s′ over pairs of unit spins within 7.0 Å, polymorph S5: 29 orders, rms energy 45.887 meV, rms miss of an order that is left out 1.084 meV
pair   distance (Å)  pairs a cell  J (meV)         error (meV)
Tb–Tb  3.69–3.69     48            -0.888          0.057
Tb–Tb  3.89–3.90     24            -0.418          0.099
Tb–Tb  3.92–3.92     12            -0.463          0.096
Tb–Tb  5.36–5.37     24            -0.091          0.021
Tb–Tb  5.38–5.39     12            -0.079          0.031
Tb–Tb  6.39–6.39     48            not determined
Tb–Tb  6.50–6.52     50            not determined
Tb–Tb  6.52–6.53     22            not determined
Tb–Tb  6.55–6.55     8             -0.040          0.030
Tb–Tb  6.63–6.63     2             not determined
Tb–Tb  6.97–6.98     2             not determined
Tb–Tb  6.99–7.00     2             not determined

Our DFT code, HSE06, polymorph S5, the lowest order, run in supercell 101/010/002
Crystal: 128 atoms, lattice volume = 1551.349 Å³
Magnetization: 0.0000 μB (400.0000 up, 400.0000 down)
Absolute magnetization: 194.5529 μB (∫|ρ↑−ρ↓|, with the PAW one-centre terms)
E sigma→0 (E₀):  -336935.330234 eV

Our DFT code, HSE06, polymorph S5, a rival (uduuuddududdddddduudduududuuuuuu in 101/010/002), run in supercell 101/010/002
Crystal: 128 atoms, lattice volume = 1551.349 Å³
Magnetization: 12.0000 μB (406.0000 up, 394.0000 down)
Absolute magnetization: 194.5323 μB (∫|ρ↑−ρ↓|, with the PAW one-centre terms)
E sigma→0 (E₀):  -336935.324072 eV


Classical Monte Carlo on the fitted couplings, without anisotropy, polymorph S5. Those that aren't determined keep the damped fit's own values. The order parameter m is the root of the spins' share in their strongest wavevector, and the other columns are the largest cell's. χ is from the net moment's mean square with nothing subtracted, so in a cell with a net moment it grows with the cell
T (K)  m, 2048 spins  m, 4608 spins  m, 10368 spins  C (k_B a spin)  χ (μB/T a spin)  net moment / saturation  wavevector
0.666  0.555          0.691          0.687           1.14            0.197            0.001                    0.333 0.333 0.5
0.884  0.558          0.731          0.732           1.10            0.199            0.001                    0.333 0.333 0
1.17   0.588          0.717          0.654           1.03            0.18             0.002                    0.333 0.333 0
1.56   0.523          0.651          0.680           1.10            0.177            0.002                    0.333 0.333 0
2      0.500          0.606          0.628           1.22            0.193            0.002                    0.333 0.333 0.5
2.56   0.386          0.573          0.538           1.32            0.173            0.002                    0.333 0.333 0.5
3.39   0.324          0.406          0.314           1.80            0.178            0.003                    0.333 0.333 0
4.5    0.280          0.242          0.159           1.06            0.197            0.003                    0.333 0.333 0
5.57   0.251          0.192          0.129           0.69            0.21             0.004                    0.333 0.333 0.5
7.39   0.223          0.158          0.107           0.51            0.171            0.004                    0.333 0.333 0

Peaks in that Monte Carlo, polymorph S5
spins  peak of m's variance (K)  maximum of smoothed C (K)  its height (k_B a spin)
2048   1.11                      2.38                       1.51
4608   1.72                      3.16                       2.01
10368  1.04                      3.16                       1.84
peak of m's variance for 8 sets of couplings drawn from the fit's errors, each cooled through half as many temperatures, 2048 spins (K): 2.5, 0.78, 3.49, 0.92, 3.06, 1.75, 0.92, 1.2
their standard deviation (K): 1.06
m at the lowest temperature (0.666 K), from the smallest cell to the largest: 0.555, 0.691, 0.687
the largest cell's strongest wavevector at the 7 temperatures below the peak: 0.333 0.333 0 at 6; 0.333 0.333 0.5 at 1
its highest m there: 0.747
m stays large well above the peak of its variance, so that peak may lie below the temperature at which the order is lost

The lowest order after its own relaxation in r²SCAN+U+D4, polymorph S5. A supercell has its own k-mesh, so this energy doesn't compare with the primitive cell's
state         atoms  volume (Å³ an atom)  space group  E (eV)         gap (eV)  moments (μB)
lowest order  128    12.12                Cc           -337368.33254  0.693     Tb |m| 5.88 to 5.89

Our DFT code, high-frequency dielectric response in HSE06, polymorph S5
The run gave no tensor, so it sets no share of exact exchange, and the final method is HSE06+D4.


The lowest order's own cell after that relaxation, and its moments over 0.3 μB, polymorph S5
a =  -3.1810   1.8376  -0.0017  (Å; length 3.674)
b =   3.1824   5.5152  -0.0001  (Å; length 6.368)
c =   2.1520   0.0164 -65.1440  (Å; length 65.180)
element  fractional position   moment (μB)
Tb       0.3502 0.3857 0.0745  +5.88
Tb       0.3934 0.0311 0.1753  -5.88
Tb       0.4176 0.3554 0.2250  +5.87
Tb       0.3261 0.0611 0.0249  +5.87
Tb       0.4685 0.3375 0.3247  +5.88
Tb       0.0222 0.8216 0.4251  -5.88
Tb       0.0483 0.1458 0.4748  -5.87
Tb       0.4433 0.0131 0.2751  +5.87
Tb       0.0979 0.1296 0.5745  -5.88
Tb       0.1527 0.7886 0.6753  +5.88
Tb       0.1775 0.1143 0.7249  -5.87
Tb       0.0730 0.8040 0.5249  -5.87
Tb       0.7280 0.5977 0.8247  -5.88
Tb       0.7778 0.5801 0.9251  -5.87
Tb       0.8014 0.9044 0.9748  -5.87
Tb       0.2020 0.7722 0.7751  -5.87
Tb       0.8510 0.8859 0.0745  -5.88
Tb       0.8934 0.5311 0.1753  +5.88
Tb       0.9176 0.8554 0.2250  -5.87
Tb       0.8261 0.5612 0.0249  -5.87
Tb       0.9685 0.8375 0.3247  -5.88
Tb       0.5239 0.3217 0.4251  +5.88
Tb       0.5483 0.6458 0.4748  +5.87
Tb       0.9433 0.5131 0.2751  -5.87
Tb       0.5979 0.6297 0.5745  +5.88
Tb       0.6527 0.2887 0.6753  -5.88
Tb       0.6781 0.6147 0.7249  +5.87
Tb       0.5730 0.3040 0.5249  +5.87
Tb       0.2271 0.0974 0.8247  +5.88
Tb       0.2778 0.0801 0.9251  +5.87
Tb       0.3013 0.4044 0.9748  +5.87
Tb       0.7025 0.2727 0.7751  +5.87
